# Phonons of VSe2 in DFT: VXe2Se3N

Calculated with VASP (r²SCAN+rVV10) and phonopy.

## The displacements

| Run | Atom | Displacement (Å) | Energy above the undisplaced cell (meV) | Restoring force over displacement (eV/Å²) | Electronic steps |
| --- | --- | --- | --- | --- | --- |
| 1 | V 1 | 0.0064 −0.0111 −0.0154 | 1.15 | 6.605 | 35 |
| 2 | Se 19 | 0.0064 −0.0111 −0.0154 | 1.81 | 8.254 | 44 |
| 3 | Se 19 | −0.0064 0.0111 0.0154 | 1.26 | 8.542 | 33 |
| 4 | V 1 | −0.0064 0.0111 0.0154 | 1.16 | 6.604 | 35 |

## The run that the report quotes

```
DAV:  27    -0.840114997574E+03   -0.33434E-04   -0.26624E-04 28208   0.715E-02    0.264E-02
DAV:  28    -0.840115016908E+03   -0.19334E-04   -0.14804E-04 24976   0.563E-02    0.192E-02
DAV:  29    -0.840115040210E+03   -0.23303E-04   -0.99534E-05 25016   0.432E-02    0.146E-02
DAV:  30    -0.840115046910E+03   -0.66998E-05   -0.29587E-05 16728   0.244E-02    0.131E-02
DAV:  31    -0.840115049641E+03   -0.27307E-05   -0.11832E-05 14128   0.183E-02    0.128E-02
DAV:  32    -0.840115053991E+03   -0.43500E-05   -0.13305E-05 16416   0.238E-02    0.133E-02
DAV:  33    -0.840115052717E+03    0.12736E-05   -0.38179E-06 13544   0.161E-02
   1 F= -.84011505E+03 E0= -.84004278E+03  d E =-.144537E+00  mag=    18.9791
```

```
  FREE ENERGIE OF THE ION-ELECTRON SYSTEM (eV)
  ---------------------------------------------------
  free  energy   TOTEN  =      -840.11505272 eV

  energy  without entropy=     -839.97051577  energy(sigma->0) =     -840.04278424
 POSITION                                       TOTAL-FORCE (eV/Angst)
 -----------------------------------------------------------------------------------
      0.00000      0.00000      0.00000        -0.000842     -0.000284     -0.001110
     -1.70597     -8.86446      0.00000         0.000904     -0.000446     -0.001338
      1.70597     -8.86446      0.00000         0.000156      0.000167      0.000159
      3.41193     -5.90964      0.00000         0.000672     -0.000246      0.000370
     -3.41193     -5.90964      0.00000        -0.000062      0.000662     -0.001002
      0.00000     -5.90964      0.00000        -0.000885     -0.000075      0.000534
      1.70597     -2.95482      0.00000        -0.000115      0.000777      0.000564
      0.00000    -11.81928      0.00000        -0.000130     -0.000223      0.000030
     -1.70597     -2.95482      0.00000         0.000312     -0.000217      0.000166
      0.00000      0.00000     -6.12778        -0.034683     -0.017732      0.034522
     -1.70597     -8.86446     -6.12778         0.021549     -0.011250      0.019329
      1.70597     -8.86446     -6.12778         0.003127     -0.002023      0.000500
      3.41193     -5.90964     -6.12778        -0.001345      0.000913      0.001860
     -3.41193     -5.90964     -6.12778        -0.000935      0.054143      0.050555
      0.00000     -5.90964     -6.12778        -0.001339     -0.000459      0.000901
      1.70597     -2.95482     -6.12778        -0.000125      0.004372      0.000215
      0.00000    -11.81928     -6.12778         0.004825     -0.004243      0.001094
     -1.70597     -2.95482     -6.12778        -0.003289     -0.001639      0.001538
     -3.41834     -7.86842     -7.64289         0.044084     -0.079219     -0.144174
      0.00000     -7.87952     -7.65824        -0.011230     -0.001754      0.000397
      3.41194     -7.87952     -7.65824        -0.004589     -0.001070      0.002538
      0.00000    -13.78917     -7.65824        -0.006575      0.010257      0.004197
     -1.70597     -4.92470     -7.65824         0.001638      0.004480      0.003966
      1.70597     -4.92470     -7.65824        -0.001270      0.000700      0.004212
     -1.70597    -10.83434     -7.65824        -0.007736      0.015076     -0.000191
      1.70597    -10.83434     -7.65824        -0.001336      0.000557      0.004375
      0.00000     -1.96988     -7.65824         0.002900      0.008123      0.001579
     -3.41193     -7.87952     -1.53046        -0.000078     -0.000296      0.002761
      0.00000     -7.87952     -1.53046        -0.000007      0.000005      0.003069
      3.41194     -7.87952     -1.53046        -0.000095     -0.000121      0.003161
      0.00000    -13.78917     -1.53046        -0.000087     -0.000112      0.003323
     -1.70597     -4.92470     -1.53046         0.000006     -0.000117      0.003218
      1.70597     -4.92470     -1.53046        -0.000006     -0.000327      0.002852
     -1.70597    -10.83434     -1.53046        -0.000088     -0.000215      0.003243
      1.70597    -10.83434     -1.53046        -0.000008     -0.000231      0.002561
      0.00000     -1.96988     -1.53046         0.000013     -0.000078      0.003083
     -0.00000    -15.75904    -10.72511         0.001357     -0.000671     -0.001582
     -1.70597     -6.89458    -10.72511        -0.002015     -0.001065      0.000042
      1.70597     -6.89458    -10.72511        -0.000001      0.000362     -0.003088
     -1.70597    -12.80422    -10.72511        -0.000077      0.000190     -0.002849
      1.70597    -12.80422    -10.72511        -0.000069      0.000257     -0.003016
     -0.00000     -3.93976    -10.72511         0.000182      0.000158     -0.002944
     -3.41194     -9.84940    -10.72511         0.000025      0.003336      0.001870
     -0.00000     -9.84940    -10.72511        -0.000057      0.000163     -0.003193
      3.41193     -9.84940    -10.72511         0.000166      0.000152     -0.003218
     -0.00000    -15.75904     -4.59733        -0.006430      0.005896      0.009967
     -1.70597     -6.89458     -4.59733         0.005685      0.005891      0.004624
      1.70597     -6.89458     -4.59733         0.001156     -0.000242     -0.003281
     -1.70597    -12.80422     -4.59733         0.001461     -0.000476     -0.003263
      1.70597    -12.80422     -4.59733         0.000459      0.011814      0.003077
     -0.00000     -3.93976     -4.59733         0.000612     -0.000290     -0.003016
     -3.41194     -9.84940     -4.59733        -0.000482     -0.004882     -0.000826
     -0.00000     -9.84940     -4.59733        -0.002589      0.002541     -0.002589
      3.41193     -9.84940     -4.59733        -0.002713     -0.000990      0.000232
 -----------------------------------------------------------------------------------
    total drift:                                0.000038      0.000050      0.000010
```

## Frequencies at the wave vectors that the supercell holds, in THz

(0.333, 0.333, 0.000): 0.75 0.75 3.17 5.04 5.04 5.52 6.18 6.85 6.85

(−0.333, −0.333, 0.500): 0.80 0.80 3.38 4.84 4.84 5.43 6.20 6.75 6.75

(0.000, 0.000, 0.500): 0.88 0.88 1.37 3.83 3.83 4.83 4.83 5.87 9.49

(−0.333, 0.333, 0.500): 1.40 1.84 2.44 4.15 4.65 5.37 5.66 6.55 8.45

(0.000, 0.333, 0.000): 1.98 2.07 2.60 4.16 4.61 5.30 5.54 6.68 8.38
